# A swap for F1-1: Th4Sc2Pd2O13

Its self-consistent runs, the preliminary ones and those for corrections included. Energies and band edges depend on the cutoff and k-points, and different programs and functionals share no zero. A gap that is reported also takes in k-points off these meshes
| Program | Functional | Cutoff (eV) | Cell | Å³/atom | k-points | Energy (eV) | Band edges on its mesh (eV) | Pressure (GPa) | Largest force (eV/Å) |
| --- | --- | --- | --- | --- | --- | --- | --- | --- | --- |
| Our DFT code | r2scan+rvv10 | 500 | Pd2Sc2Th4O13 | 13.366 | 13 | −78636.49953 | 11.7689 14.0912 | −0.352 | 0.0300 |
| Our DFT code | r2scan+rvv10 | 500 | Pd2Sc2Th4O13 | 13.340 | 13 | −78636.50025 | 11.8016 14.1241 | −0.002 | 0.0038 |
| Our DFT code | r2scan+rvv10 | 500 | Pd2Sc2Th4O13 | 13.340 | 48 | −78636.50030 | 11.8213 14.1458 | −0.001 | 0.0037 |
| Our DFT code | r2scan+rvv10 | 500 | Pd8Th16Sc8O52 | 13.340 | 6 | −314545.11987 | 11.7985 14.1081 | 0.390 | 0.0112 |
| Our DFT code | r2scan+rvv10 (spin) | 500 | Pd8Th16Sc8O52 | 13.340 | 6 | −314545.11987 | 11.7985 14.1081 | 0.390 | 0.0112 |
| Our DFT code | r2scan+rvv10 | 500 | Pd8Th16Sc8O52 | 13.340 | 6 | −314545.07629 | 11.8395 14.0745 | 0.066 | 0.0139 |
| Our DFT code | r2scan+rvv10 (spin) | 500 | Pd8Th16Sc8O52 | 13.340 | 6 | −314545.07629 | 11.8395 14.0744 | 0.066 | 0.0138 |
| Our DFT code | r2scan+rvv10 | 500 | Pd8Th16Sc8O52 | 13.340 | 6 | −314545.01524 | 11.8184 14.0918 | 0.065 | 0.0077 |
| Our DFT code | r2scan+rvv10 (spin) | 500 | Pd8Th16Sc8O52 | 13.340 | 6 | −314545.01524 | 11.8184 14.0918 | 0.065 | 0.0076 |
| Our DFT code | r2scan+rvv10 | 500 | Pd2Sc2Th4O13 | 13.340 | 55 | −78636.50027 | 11.8233 14.1737 | −0.001 | 0.0037 |
| Our DFT code | r2scan+rvv10 | 500 | Pd2Sc2Th4O13 | 13.340 | 13 | −78636.50025 | 11.8015 14.1241 |  |  |
| Our DFT code | r2scan+rvv10 | 500 | Pd2Sc2Th4O13 | 13.340 | 18 | −78636.50023 | 11.8130 14.1856 | −0.002 | 0.0037 |
| Our DFT code | r2scan+rvv10 | 500 | Pd8Th16Sc8O52 | 13.340 | 14 | −314545.11994 | 11.8068 14.0970 | 0.390 | 0.0111 |
| Our DFT code | r2scan+rvv10 | 500 | Pd8Th16Sc8O52 | 13.340 | 14 | −314545.07636 | 11.8394 14.0705 | 0.066 | 0.0138 |
| Our DFT code | r2scan+rvv10 | 500 | Pd8Th16Sc8O52 | 13.340 | 14 | −314545.01531 | 11.8159 14.0836 | 0.065 | 0.0077 |
| Our DFT code | r2scan+rvv10 | 500 | Pd8Sc8Th16O52 | 13.340 | 6 | −314546.00086 | 11.8126 14.1850 | −0.003 | 0.0041 |
